# Adsorption in HSE06 for S1: ZrBClO3

Its self-consistent runs, the preliminary ones and those for corrections included. Energies and band edges depend on the cutoff and k-points, and different programs and functionals share no zero. A gap that is reported also takes in k-points off these meshes
| Program | Functional | Cutoff (eV) | Cell | Å³/atom | k-points | Energy (eV) | Band edges on its mesh (eV) | Pressure (GPa) | Largest force (eV/Å) |
| --- | --- | --- | --- | --- | --- | --- | --- | --- | --- |
| Our DFT code | r2scan+rvv10 | 500 | Zr4B4O12Cl4 | 14.894 | 12 | −28589.42952 | 3.8818 8.1575 | 0.048 | 0.1000 |
| Our DFT code | r2scan+rvv10 | 500 | Zr4B4O12Cl4 | 14.870 | 12 | −28589.43051 | 3.9004 8.1820 | 0.001 | 0.0041 |
| Our DFT code | r2scan+rvv10 | 500 | Zr4B4O12Cl4 | 14.870 | 30 | −28589.43048 | 3.9004 8.1887 | 0.001 | 0.0041 |
| Our DFT code | r2scan+rvv10 | 500 | Cl8O24Zr8B8 | 38.972 | 4 | −57171.46971 | −3.8033 0.6809 | 0.359 | 0.0205 |
| Our DFT code | r2scan+rvv10 (spin) | 500 | Cl8O24Zr8B8H1 | 38.177 | 4 | −57185.64339 |  | 0.534 | 1.4467 |
| Our DFT code | r2scan+rvv10 (spin) | 500 | Cl8O24Zr8B8H1 | 38.177 | 4 | −57185.74121 |  | 0.390 | 0.5229 |
| Our DFT code | r2scan+rvv10 (spin) | 500 | Cl8O24Zr8B8H1 | 38.177 | 7 | −57185.74080 |  | 0.390 | 0.5283 |
| Our DFT code | r2scan+rvv10 | 500 | Cl8O24Zr8B8 | 38.972 | 6 | −57171.46953 | −3.8034 0.6859 | 0.359 | 0.0205 |
| Our DFT code | r2scan+rvv10 | 500 | H2 | 975.000 | 1 | −31.80144 | −10.7585 0.1427 | 0.000 | 0.0074 |
| Our DFT code | hse06+d4 (spin) | 420 | Cl8O24Zr8B8H1 | 38.177 | 4 | −57077.69429 |  |  | 0.8805 |
| Our DFT code | r2scan+rvv10 (spin) | 500 | Cl8O24Zr8B8H1 | 38.177 | 4 | −57185.74232 |  |  | 0.5451 |
| Our DFT code | r2scan+rvv10 (spin) | 500 | Cl8O24Zr8B8H1 | 38.177 | 7 | −57185.74080 |  |  | 0.5283 |
| Our DFT code | r2scan+rvv10 | 500 | Cl8O24Zr8B8 | 38.972 | 4 | −57171.46864 | −3.8033 0.6809 |  | 0.0201 |
| Our DFT code | r2scan+rvv10 | 500 | Cl8O24Zr8B8 | 38.972 | 6 | −57171.46953 | −3.8034 0.6859 |  | 0.0205 |
| Our DFT code | hse06+d4 | 420 | Cl8O24Zr8B8 | 38.972 | 4 | −57063.51087 | −4.5830 1.0387 |  | 0.3051 |
| Our DFT code | hse06+d4 | 420 | H2 | 975.000 | 1 | −31.79664 | −11.5702 −0.0797 |  | 0.1274 |
| Our DFT code | hse06+d4 (spin) | 420 | Cl8O24Zr8B8H1 | 38.177 | 4 | −57077.93090 |  |  | 0.5272 |
| Our DFT code | r2scan+rvv10 (spin) | 500 | Cl8O24Zr8B8H1 | 38.177 | 4 | −57185.72816 |  |  | 0.5357 |
| Our DFT code | r2scan+rvv10 (spin) | 500 | Cl8O24Zr8B8H1 | 38.177 | 7 | −57185.72898 |  |  | 0.5368 |
| Our DFT code | hse06+d4 (spin) | 420 | Cl8O24Zr8B8H1 | 38.177 | 4 | −57077.95163 |  |  | 0.4359 |
| Our DFT code | r2scan+rvv10 (spin) | 500 | Cl8O24Zr8B8H1 | 38.177 | 4 | −57185.74967 |  |  | 0.5986 |
| Our DFT code | r2scan+rvv10 (spin) | 500 | Cl8O24Zr8B8H1 | 38.177 | 7 | −57185.75044 |  |  | 0.5985 |
| Our DFT code | hse06+d4 | 420 | Cl8O24Zr8B8 | 38.972 | 4 | −57063.53209 | −4.5851 1.0637 |  | 0.3053 |
| Our DFT code | r2scan+rvv10 | 500 | Cl8O24Zr8B8 | 38.972 | 4 | −57171.44867 | −3.8070 0.7053 |  | 0.3481 |
| Our DFT code | r2scan+rvv10 | 500 | Cl8O24Zr8B8 | 38.972 | 6 | −57171.44956 | −3.8071 0.7098 |  | 0.3477 |

Further known sources of error: the slab's atoms that were held still.
